# Self-consistent phonons for F1-1: BaMgZnCd2O5

Its self-consistent runs, the preliminary ones and those for corrections included. Energies and band edges depend on the cutoff and k-points, and different programs and functionals share no zero. A gap that is reported also takes in k-points off these meshes
| Program | Functional | Cutoff (eV) | Cell | Å³/atom | k-points | Energy (eV) | Band edges on its mesh (eV) | Pressure (GPa) | Largest force (eV/Å) |
| --- | --- | --- | --- | --- | --- | --- | --- | --- | --- |
| Our DFT code | r2scan+rvv10 | 500 | Ba2Mg2Cd4Zn2O10 | 13.489 | 24 | −61187.29159 | 9.8094 10.9290 | −0.042 | 0.0826 |
| Our DFT code | r2scan+rvv10 | 500 | Ba2Mg2Cd4Zn2O10 | 13.478 | 24 | −61187.29322 | 9.8221 10.9363 | −0.000 | 0.0001 |
| Our DFT code | r2scan+rvv10 | 500 | Ba2Mg2Cd4Zn2O10 | 13.478 | 68 | −61187.29347 | 9.8347 10.9363 | 0.000 | 0.0003 |
| Our DFT code | r2scan+rvv10 | 500 | Ba2Mg2Cd4Zn2O10 | 13.478 | 28 | −61187.29344 | 9.8691 11.1116 | 0.000 | 0.0002 |
| Our DFT code | r2scan+rvv10 | 500 | Ba12Mg12Cd24Zn12O60 | 13.987 | 5 | −367108.56861 | 9.6158 10.3151 | −1.128 | 4.4951 |
| Our DFT code | r2scan+rvv10 | 500 | Ba12Mg12Cd24Zn12O60 | 13.987 | 5 | −367109.29343 | 9.5136 10.3792 | −1.510 | 3.2083 |
| Our DFT code | r2scan+rvv10 | 500 | Ba12Mg12Cd24Zn12O60 | 13.987 | 5 | −367108.59194 | 9.8604 10.5685 | −0.559 | 6.9315 |
| Our DFT code | r2scan+rvv10 | 500 | Ba12Mg12Cd24Zn12O60 | 13.987 | 5 | −367111.27889 | 9.4237 10.4309 | −1.476 | 2.9635 |
| Our DFT code | r2scan+rvv10 | 500 | Ba12Mg12Cd24Zn12O60 | 13.987 | 5 | −367108.00448 | 9.4742 10.3139 | −1.239 | 4.3016 |
| Our DFT code | r2scan+rvv10 | 500 | Ba12Mg12Cd24Zn12O60 | 13.987 | 5 | −367107.41232 | 9.4848 10.3169 | −0.950 | 5.2662 |
| Our DFT code | r2scan+rvv10 | 500 | Ba12Mg12Cd24Zn12O60 | 13.987 | 5 | −367107.69793 | 9.7561 10.5273 | −0.926 | 4.8918 |
| Our DFT code | r2scan+rvv10 | 500 | Ba12Mg12Cd24Zn12O60 | 13.987 | 5 | −367107.90524 | 9.5700 10.3853 | −0.422 | 4.3283 |
| Our DFT code | r2scan+rvv10 | 500 | Ba12Mg12Cd24Zn12O60 | 13.987 | 5 | −367107.81749 | 9.5166 10.4897 | −0.993 | 4.8131 |
| Our DFT code | r2scan+rvv10 | 500 | Ba12Mg12Cd24Zn12O60 | 13.987 | 5 | −367108.34353 | 9.4498 10.5081 | −0.682 | 4.0966 |
| Our DFT code | r2scan+rvv10 | 500 | Ba12Mg12Cd24Zn12O60 | 13.987 | 5 | −367109.79872 | 9.4844 10.4186 | −1.283 | 4.2350 |
| Our DFT code | r2scan+rvv10 | 500 | Ba12Mg12Cd24Zn12O60 | 13.987 | 5 | −367109.24828 | 9.4873 10.3788 | −1.378 | 4.3119 |
| Our DFT code | r2scan+rvv10 | 500 | Ba12Mg12Cd24Zn12O60 | 13.987 | 5 | −367107.95399 | 9.5879 10.3588 | −0.741 | 5.1060 |
| Our DFT code | r2scan+rvv10 | 500 | Ba12Mg12Cd24Zn12O60 | 13.987 | 5 | −367107.49038 | 9.5144 10.3395 | −1.524 | 3.6200 |

Further known sources of error: the form of the fit or interpolation.
